# A search for the full decomposition for S10: Rb9Ca5Sn4H27

Its self-consistent runs, the preliminary ones and those for corrections included. Energies and band edges depend on the cutoff and k-points, and different programs and functionals share no zero
| Program | Functional | Cutoff (eV) | Cell | Å³/atom | k-points | Energy (eV) | Pressure (GPa) | Largest force (eV/Å) |
| --- | --- | --- | --- | --- | --- | --- | --- | --- |
| VASP | r2scan+rvv10 (spin) | 500 | H2 | 11.780 | 30 | −6.81535 |  | 0.0908 |
| VASP | r2scan+rvv10 | 600 | H2 | 12.342 | 18 | −6.82594 | −0.005 | 0.0026 |
| VASP | r2scan+rvv10 | 600 | H2 | 92.853 | 18 | −6.81724 | 0.263 | 0.1970 |
| VASP | r2scan+rvv10 | 600 | H2 | 10.020 | 6 | −6.82759 | 0.105 | 0.0569 |
| VASP | r2scan+rvv10 | 600 | H2 | 15.795 | 22 | −6.82385 | 0.030 | 0.0083 |
| VASP | r2scan+rvv10 | 600 | H2 | 11.696 | 18 | −6.82570 | −0.004 | 0.0037 |
| VASP | r2scan+rvv10 (spin) | 500 | Ca4H8 | 11.866 | 12 | −82.35192 |  | 0.0374 |
| VASP | r2scan+rvv10 | 600 | Ca4H8 | 11.652 | 10 | −82.40991 | 0.017 | 0.0058 |
| VASP | r2scan+rvv10 | 600 | Ca4H8 | 11.652 | 36 | −82.40979 | −0.109 | 0.0057 |
| VASP | r2scan+rvv10 (spin) | 500 | Rb1H1 | 27.110 | 10 | −19.82730 |  | 0.0000 |
| VASP | r2scan+rvv10 | 600 | Rb1H1 | 26.405 | 8 | −19.82993 | 0.004 | 0.0000 |
| VASP | r2scan+rvv10 | 600 | Rb1H1 | 26.405 | 20 | −19.83082 | −0.021 | 0.0000 |
| VASP | r2scan+rvv10 (spin) | 500 | Rb2Sn2H2 | 30.813 | 11 | −88.75817 |  | 0.1620 |
| VASP | r2scan+rvv10 | 600 | Rb2Sn2H2 | 29.780 | 11 | −88.78996 | 0.002 | 0.0049 |
| VASP | r2scan+rvv10 | 600 | Rb2Sn2H2 | 29.780 | 40 | −88.83087 | −0.031 | 0.0279 |
| VASP | r2scan+rvv10 (spin) | 500 | H4 | 13.946 | 24 | −13.63070 |  | 0.0919 |
| VASP | r2scan+rvv10 | 600 | H4 | 11.518 | 16 | −13.65658 | 0.007 | 0.0061 |
| VASP | r2scan+rvv10 | 600 | H4 | 12.527 | 18 | −13.65718 | −0.003 | 0.0024 |
| VASP | r2scan+rvv10 | 600 | H4 | 12.527 | 80 | −13.65719 | −0.222 | 0.0023 |
| VASP | r2scan+rvv10 (spin) | 500 | Ca4H8 | 11.753 | 12 | −82.35565 |  | 0.0191 |
| VASP | r2scan+rvv10 | 600 | Ca4H8 | 11.653 | 10 | −82.40996 | −0.007 | 0.0045 |
| VASP | r2scan+rvv10 | 600 | Ca4H8 | 11.653 | 36 | −82.40974 | −0.120 | 0.0043 |
| VASP | r2scan+rvv10 (spin) | 500 | Ca8Sn4 | 32.025 | 6 | −199.93086 |  | 0.0408 |
| VASP | r2scan+rvv10 | 600 | Ca8Sn4 | 31.320 | 6 | −199.99880 | 0.013 | 0.0069 |
| VASP | r2scan+rvv10 | 600 | Ca8Sn4 | 31.320 | 18 | −200.09384 | 0.044 | 0.0316 |
| VASP | r2scan+rvv10 (spin) | 500 | Rb16Sn16 | 42.200 | 3 | −654.99386 |  | 0.0472 |
| VASP | r2scan+rvv10 | 600 | Rb16Sn16 | 41.201 | 3 | −654.89719 | −0.029 | 0.0085 |
| VASP | r2scan+rvv10 | 600 | Rb16Sn16 | 41.201 | 5 | −655.07692 | −0.013 | 0.0304 |
| VASP | r2scan+rvv10 (spin) | 500 | Ca10Sn6 | 32.158 | 5 | −274.95959 |  | 0.0317 |
| VASP | r2scan+rvv10 | 600 | Ca10Sn6 | 31.530 | 5 | −275.04275 | 0.045 | 0.0297 |
| VASP | r2scan+rvv10 | 600 | Ca10Sn6 | 31.530 | 18 | −275.06148 | 0.028 | 0.0453 |
| VASP | r2scan+rvv10 (spin) | 500 | Rb10Ca1Sn12 | 41.304 | 3 | −471.39311 |  | 0.1361 |
| VASP | r2scan+rvv10 | 600 | Rb10Ca1Sn12 | 40.516 | 3 | −471.47705 | −0.001 | 0.0248 |
| VASP | r2scan+rvv10 | 600 | Rb10Ca1Sn12 | 40.516 | 4 | −471.51844 | 0.002 | 0.0342 |
